# The study of a defect in HSE06 for S2: ErAs3O9

Its self-consistent runs, the preliminary ones and those for corrections included. Energies and band edges depend on the cutoff and k-points, and different programs and functionals share no zero. A gap that is reported also takes in k-points off these meshes
| Program | Functional | Cutoff (eV) | Cell | Å³/atom | k-points | Energy (eV) | Band edges on its mesh (eV) | Pressure (GPa) | Largest force (eV/Å) |
| --- | --- | --- | --- | --- | --- | --- | --- | --- | --- |
| VASP | r2scan (4f in the core) | 600 | Er2As6O18 | 11.323 | 10 | −312.20342 |  | 1.268 | 0.0420 |
| VASP | r2scan (4f in the core) | 600 | Er2As6O18 | 11.323 | 27 | −312.20391 |  | 1.291 | 0.0402 |
| VASP | r2scan (4f in the core) | 600 | Er2As6O18 | 11.323 | 27 | −312.20390 |  | 1.280 | 0.0462 |
| VASP | r2scan (4f in the core) | 600 | Er2As6O18 | 11.323 | 27 | −312.20390 |  | 1.279 | 0.0463 |
| Our DFT code | hse06 (4f in the core) | 500 | Er2As6O18 | 11.323 | 10 | −49066.36290 | 6.6102 12.2569 |  |  |
| VASP | r2scan (4f in the core) | 600 | Er2As6O18 | 11.323 | 14 | −312.20368 |  | 1.289 | 0.0402 |
| VASP | r2scan (4f in the core) | 420 | Er2As6O18 | 11.323 | 14 | −312.12483 |  | −1.896 | 0.0735 |
| VASP | r2scan+rvv10 (4f in the core) | 420 | Er2As6O18 | 11.323 | 14 | −307.93987 |  | −2.938 | 0.0787 |
| VASP | hse06 (4f in the core) | 420 | Er2As6O18 | 11.323 | 3 | −215.55748 |  |  |  |
| Our DFT code | hse06 (4f in the core) | 500 | Er2As6O18 | 11.323 | 3 | −49066.36007 | 6.6103 12.2583 |  |  |
| Our DFT code | pbesol (4f in the core) | 500 | Er2As6O18 | 11.323 | 10 | −55579.88611 | 7.6793 11.1558 | 2.673 | 0.2644 |
| Our DFT code | pbesol (4f in the core) | 500 | Er2As6O18 | 11.323 | 27 | −55579.88629 | 7.6793 11.1558 | 2.673 | 0.2644 |
| Our DFT code | pbesol (4f in the core) | 500 | Er2As6O18 | 11.323 | 27 | −55579.88629 | 7.6793 11.1558 |  |  |
| Our DFT code | pbesol (4f in the core) | 500 | Er2As6O18 | 11.323 | 19 | −55579.88615 | 7.6793 11.1558 |  |  |

Its other runs
| Program | Run | Functional | Cutoff or basis | Atoms | k-mesh | Charge | Energy (eV) | Levels round the gap (eV) |
| --- | --- | --- | --- | --- | --- | --- | --- | --- |
| VASP | supercell | pbesol | 300 eV | 78 | one point |  | −537.17247 | 2.752 2.773 6.552 6.883 |
| VASP | supercell | pbesol | 300 eV | 78 | one point | -1 | −527.92279 | 2.764 2.786 6.578 6.911 |
| VASP | supercell | pbesol | 300 eV | 78 | one point | +1 | −533.26924 | 2.573 2.578 2.583 6.531 |
| VASP | supercell | pbesol | 300 eV | 78 | one point | +1 | −533.26801 | 2.573 2.579 2.583 6.530 |
| VASP | supercell | pbesol | 300 eV | 78 | one point | +1 | −532.38236 | 2.818 2.848 5.660 6.285 |
| VASP | supercell | pbesol | 300 eV | 78 | one point | -1 | −527.92169 | 2.765 2.791 6.577 6.908 |
| VASP | supercell | pbesol | 300 eV | 78 | one point |  | −530.67636 | 2.617 2.629 6.546 6.905; 2.713 2.719 2.728 6.562 |
| VASP | supercell | pbesol | 300 eV | 78 | one point |  | −530.67632 | 2.619 2.634 6.548 6.907; 2.716 2.721 2.734 6.564 |
| VASP | supercell | pbesol | 300 eV | 78 | one point |  | −530.67647 | 2.615 2.631 6.546 6.907; 2.712 2.718 2.731 6.562 |
| VASP | supercell | r2scan+rvv10 | 420 eV | 78 | one point |  | −923.77906 | 2.026 2.036 6.615 6.956 |
| VASP | supercell | r2scan+rvv10 | 420 eV | 78 | one point | -1 | −890.61183 | 2.029 2.049 6.638 6.967 |
| VASP | supercell | r2scan+rvv10 | 420 eV | 78 | one point | +1 | −894.04197 | 2.081 2.117 5.692 6.342 |
| VASP | supercell distorted for a carrier | pbesol | 300 eV | 78 | one point | -1 | −527.07321 | 3.205 3.812 6.528 6.842 |
| VASP | supercell distorted for a carrier | pbesol | 300 eV | 78 | one point | -1 | −527.10762 | 3.137 3.539 6.526 6.809 |
| VASP | supercell distorted for a carrier | pbesol | 300 eV | 78 | one point | -1 | −527.06380 | 3.177 3.821 6.526 6.842 |
| VASP | supercell distorted for a carrier | r2scan+rvv10 | 420 eV | 78 | one point | -1 | −889.73916 | 2.640 3.144 6.577 6.902 |
| VASP | supercell | pbesol | 300 eV | 78 | one point | -1 | −527.91993 | 2.763 2.786 6.578 6.912 |
| VASP | supercell | pbesol | 300 eV | 78 | one point |  | −537.17115 | 2.753 2.772 6.552 6.882 |
| VASP | supercell | hse06 | 420 eV | 78 | one point | +1 | −641.35665 | 1.225 1.249 6.287 6.938 |
| VASP | supercell | hse06 | 420 eV | 78 | one point |  | −647.12588 | 1.170 1.179 7.051 7.403 |
| VASP | supercell | hse06 | 420 eV | 78 | one point | -1 | −637.78687 | 1.164 1.189 7.019 7.064 |
| VASP | supercell | hse06 | 420 eV | 78 | one point |  | −639.29045 | 1.169 1.187 7.030 7.417; 1.172 1.191 2.504 7.052 |
